# Inelastic neutron scattering: Tb2H5Cl, polymorph S6

The nominal charges in Tb2H5Cl are Tb +3, H -1 and Cl -1.

Inelastic neutron scattering of polymorph S6: peaks of a powder's coherent one-phonon spectrum at 20 K, from the learned potential's phonons, averaged over Q from 2 to 10 1/Å
A peak is a bin, 1.30 meV wide, that stands over three combined standard errors above the dip between it and any higher one. The search starts after the first bin that lies wholly above 0.1 THz, and at most the ten highest are listed.
| Energy (meV) | THz | S (fm² per meV and atom) | Standard error of S over ten batches of directions |
| --- | --- | --- | --- |
| 12.3 | 2.98 | 0.0937 | ±0.0024 |
| 16.2 | 3.92 | 0.0518 | ±0.0015 |
| 21.4 | 5.17 | 0.1669 | ±0.0038 |
| 24.0 | 5.79 | 0.1525 | ±0.0033 |
| 29.1 | 7.05 | 0.0826 | ±0.0030 |
| 86.1 | 20.83 | 0.0567 | ±0.0025 |
| 104.3 | 25.22 | 0.0615 | ±0.0022 |
| 113.4 | 27.41 | 0.0538 | ±0.0008 |
| 166.5 | 40.25 | 0.0522 | ±0.0016 |
| 170.4 | 41.19 | 0.0638 | ±0.0015 |

Limits and warnings
The bars cover the sampling alone. Incoherent scattering, absorption, scattering by several phonons and the modes' widths are left out, as is which Q and E an instrument can reach.
With the force constants interpolated between the supercell's own wave vectors, S6 has imaginary modes down to 6.95i THz, which are left out of any sum that meets them. At q = (1/3, −1/3, 0) in the conventional cell's reciprocal axes, interpolation gives 6.95i THz, and a supercell that holds that wave vector gives 6.91i THz. So the structure may distort when cold, and values that hang on the lowest modes are unsure.
For Tb in S6 42% of the rms force isn't harmonic at 100 K, so that element's motion is rough from there.
No separate long-range electric term is added to the phonons, so the splitting of longitudinal from transverse optical modes is missing at Γ and rough near it.
Ordinary hydrogen scatters mostly incoherently, so a measured spectrum would follow its own motion instead.

Wall time and hardware
The phonons, the pair distributions and the neutron spectra together, in the learned potential, for S6 (64 atoms in the cell): 211 s on one H100 and 20 CPU cores, both shared with up to five other calculations.
